# Excerpts of the magnetic runs: Yb4Pb3Se3N12 (part 2 of 3)

These runs are our DFT code's, and start from VASP's structure. Unless another functional is named they are based on r²SCAN, with a Hubbard U where the polymorph has one.

The nominal charges in Yb4Pb3Se3N12 are Yb +3, Pb +4, Se +4 and N -3.

The order that is called the lowest from here on, polymorph S34
uududdud in 100/011/002

Orders of polymorph S34 that are left out of that ranking and of the fit
supercell    spins  above parallel (meV a primitive cell)  why
100/010/001  uudu   -3.812                                 It lies far off the others' fit, as when an f shell's orbitals turn.
100/010/001  uuud   -1.128                                 It lies far off the others' fit, as when an f shell's orbitals turn.
warning: These orders are sound, and no f shell turned. They lie off the fit because it pools unlike pairs of nearly equal length, so its couplings and the Monte Carlo on them are unreliable.


Our DFT code, HSE06, polymorph S34, the lowest order, run in supercell 100/011/002
Crystal: 44 atoms, lattice volume = 964.790 Å³
Magnetization: 0.0000 μB (246.0000 up, 246.0000 down)
Absolute magnetization: 8.1800 μB (∫|ρ↑−ρ↓|, with the PAW one-centre terms)
E sigma→0 (E₀):  -223871.573081 eV

Our DFT code, HSE06, polymorph S34, a rival (uudddduu in 100/011/002), run in supercell 100/011/002
Crystal: 44 atoms, lattice volume = 964.790 Å³
Magnetization: 0.0000 μB (246.0000 up, 246.0000 down)
Absolute magnetization: 8.1777 μB (∫|ρ↑−ρ↓|, with the PAW one-centre terms)
E sigma→0 (E₀):  -223871.572961 eV

That rival above the lowest order, polymorph S34. It is the closest among the orders that fit one supercell with the lowest, kept their moments before the hybrid and differ from it in the fitted pairs' alignments. The hybrid's difference is rounded to a hundredth of a meV
functional  meV a primitive cell
r²SCAN+U    0.096
HSE06       0.060

Classical Monte Carlo on the fitted couplings, without anisotropy, polymorph S34. Those that aren't determined keep the damped fit's own values. The order parameter m is the root of the spins' share in their strongest wavevector, and the other columns are the largest cell's. χ is from the net moment's mean square with nothing subtracted, so in a cell with a net moment it grows with the cell
T (K)  m, 640 spins  m, 1344 spins  m, 2560 spins  C (k_B a spin)  χ (μB/T a spin)  net moment / saturation  wavevector
0.383  0.734         0.695          0.667          1.13            0.019            0.003                    0 0.375 0
0.508  0.710         0.648          0.583          0.96            0.0192           0.004                    0 0.375 0
0.674  0.664         0.618          0.546          0.96            0.0167           0.004                    0 0.375 0.5
0.894  0.612         0.608          0.538          1.31            0.0202           0.005                    0 0.375 0
1.19   0.533         0.393          0.464          1.87            0.019            0.006                    0 0.375 0
1.57   0.289         0.194          0.164          0.97            0.0181           0.007                    0 0.375 0
2      0.213         0.151          0.117          0.64            0.0191           0.008                    0 0.375 0
2.58   0.186         0.134          0.101          0.48            0.0197           0.009                    0.05 0.562 0.5

Peaks in that Monte Carlo, polymorph S34
spins  peak of m's variance (K)  maximum of smoothed C (K)  its height (k_B a spin)
640    0.48                      1.27                       1.80
1344   0.36                      1.19                       1.70
2560   1.2                       1.27                       2.07
peak of m's variance for 8 sets of couplings drawn from the fit's errors, each cooled through half as many temperatures, 640 spins (K): 0.27, 0.28, 0.53, 0.31, 0.29, 1.13, 0.29, 0.29
their standard deviation (K): 0.3
m at the lowest temperature (0.176 K), from the smallest cell to the largest: 0.837, 0.799, 0.747
the largest cell's strongest wavevector at the 28 temperatures below the peak: 0 0.375 0 at 15; 0 0.375 0.5 at 13
its highest m there: 0.747
changes of that wavevector where m > 0.7: 0.22–0.29 K, [0.0, 0.375, 0.5] to [0.0, 0.375, 0.0]

The lowest order after its own relaxation in r²SCAN+U+D4, polymorph S34. A supercell has its own k-mesh, so this energy doesn't compare with the primitive cell's
state         atoms  volume (Å³ an atom)  space group  E (eV)         gap (eV)  moments (μB)
lowest order  44     21.941               P1           -224104.88834  0.348     Yb +0.97,+0.97,-0.96,+0.97,-0.97,-0.97,+0.96,-0.97



Our DFT code, the run with spin–orbit coupling, polymorph S34. Fully relativistic potentials give this energy a zero of its own.
  R²SCAN+U gives a shell that isn't half full too little orbital moment, in an f shell by several times, so its orbital and total
  moments here are unreliable
Magnetization: |M| = 0.0000 μB,  M = (-0.0000, +0.0000, -0.0000) μB
E sigma→0 (E₀):  -223689.582752 eV
--- Hubbard shell moments (per corrected site; Tr N in electrons; μ in μ_B) ---
  shell 0 (Yb): Tr N=13.0070  μ_S=(-0.8703, -0.0000, +0.0001)  μ_L=(-0.5812, +0.0001, +0.0014)  μ=(-1.4516, +0.0000, +0.0014)
  shell 1 (Yb): Tr N=13.0106  μ_S=(+0.8694, +0.0000, +0.0000)  μ_L=(+0.6032, -0.0007, -0.0006)  μ=(+1.4726, -0.0007, -0.0006)
  shell 2 (Yb): Tr N=13.0132  μ_S=(-0.8668, -0.0001, +0.0001)  μ_L=(-0.6206, -0.0010, +0.0008)  μ=(-1.4875, -0.0011, +0.0009)
  shell 3 (Yb): Tr N=13.0089  μ_S=(-0.8705, +0.0000, -0.0000)  μ_L=(-0.5919, -0.0005, +0.0006)  μ=(-1.4625, -0.0005, +0.0006)
  shell 4 (Yb): Tr N=13.0070  μ_S=(+0.8703, +0.0000, -0.0001)  μ_L=(+0.5812, -0.0001, -0.0014)  μ=(+1.4516, -0.0000, -0.0014)
  (the other shells' lines are left out)

Our DFT code, high-frequency dielectric tensor by linear response in HSE06, polymorph S34, and the hybrid's share of exact exchange
  6.617    0.005    0.097
  0.005    7.852   -0.025
  0.099   -0.025    2.772
3 / trace = 3 / 17.240 = 0.174
Our DFT code warned that the k-mesh looks too coarse for this response.


The lowest order's own cell after that relaxation, and its moments over 0.3 μB, polymorph S34
a =  -3.8826  -0.0001  -0.1291  (Å; length 3.885)
b =   0.0000   9.3639  -0.0263  (Å; length 9.364)
c =  -0.3619  -3.7129 -26.4124  (Å; length 26.675)
element  fractional position   moment (μB)
Yb       0.9374 0.9349 0.8597  +0.98
Yb       0.8652 0.7781 0.0990  +0.98
Yb       0.4236 0.2019 0.9040  -0.97
Yb       0.3515 0.0448 0.1418  +0.98
Yb       0.9374 0.4349 0.8597  -0.98
Yb       0.8652 0.2781 0.0990  -0.98
Yb       0.4236 0.7019 0.9040  +0.97
Yb       0.3515 0.5448 0.1418  -0.98

Starting structure, polymorph S40, from a relaxation in r²SCAN+rVV10 that didn't meet its tolerances
atoms  volume (Å³ an atom)
22     22.706

Our DFT code, linear response in r²SCAN+U, polymorph S40, in a first state, with U in = Yb 4.0 eV, cell repeated 2×2×1
Crystal: 88 atoms, lattice volume = 1998.137 Å³
Yb (atom 15 and its equivalents): n₀ = 13.0120, χ₀ = -0.0431 eV⁻¹, χ = -0.0388 eV⁻¹, U = 2.529 eV
Yb (atom 16 and its equivalents): n₀ = 13.0622, χ₀ = -1.5121 eV⁻¹, χ = -0.1474 eV⁻¹, U = 6.248 eV
Yb (atom 17 and its equivalents): n₀ = 13.0264, χ₀ = -0.0715 eV⁻¹, χ = -0.0579 eV⁻¹, U = 3.248 eV
Yb (atom 18 and its equivalents): n₀ = 13.0272, χ₀ = -0.9174 eV⁻¹, χ = -0.1109 eV⁻¹, U = 8.040 eV

Our DFT code, linear response in r²SCAN+U, polymorph S40, in the lowest state of an earlier search, with U in = Yb 5.02 eV, cell repeated 2×2×1
Crystal: 88 atoms, lattice volume = 1998.137 Å³
Yb (atom 15 and its equivalents): n₀ = 12.9999, χ₀ = -0.0268 eV⁻¹, χ = -0.0257 eV⁻¹, U = 1.579 eV
Yb (atom 16 and its equivalents): n₀ = 13.0150, χ₀ = -0.1246 eV⁻¹, χ = -0.0711 eV⁻¹, U = 6.085 eV
Yb (atom 17 and its equivalents): n₀ = 13.0072, χ₀ = -0.0401 eV⁻¹, χ = -0.0368 eV⁻¹, U = 2.241 eV
Yb (atom 18 and its equivalents): n₀ = 13.0040, χ₀ = -0.0318 eV⁻¹, χ = -0.0300 eV⁻¹, U = 1.894 eV

Mean energy of the shell's filled levels (eV), polymorph S40, and the U at which r²SCAN+U meets HSE06: U in + (HSE06 − at U in) / (at U in + 1 − at U in)
element  measured from                      HSE06  at U in  at U in + 1  U (eV)
Yb       the mean of the filled N p levels  0.115  -0.41    -1.069       4.22

Our DFT code, linear response in r²SCAN+U, polymorph S40, in the lowest state of an earlier search, with U in = Yb 4.22 eV, cell repeated 2×2×1
Crystal: 88 atoms, lattice volume = 1998.137 Å³
Yb (atom 15 and its equivalents): n₀ = 13.0089, χ₀ = -0.0387 eV⁻¹, χ = -0.0355 eV⁻¹, U = 2.321 eV
Yb (atom 16 and its equivalents): n₀ = 13.0509, χ₀ = -1.2364 eV⁻¹, χ = -0.1395 eV⁻¹, U = 6.457 eV
Yb (atom 17 and its equivalents): n₀ = 13.0216, χ₀ = -0.0631 eV⁻¹, χ = -0.0528 eV⁻¹, U = 3.056 eV
Yb (atom 18 and its equivalents): n₀ = 13.0184, χ₀ = -0.5517 eV⁻¹, χ = -0.0843 eV⁻¹, U = 10.100 eV

Our DFT code, linear response in r²SCAN+U, polymorph S40, in the lowest state of the search below, with U in = Yb 5.48 eV, cell repeated 2×2×1
Crystal: 88 atoms, lattice volume = 1998.137 Å³
Yb (atom 15 and its equivalents): n₀ = 12.9960, χ₀ = -0.0220 eV⁻¹, χ = -0.0215 eV⁻¹, U = 1.141 eV
Yb (atom 16 and its equivalents): n₀ = 13.0039, χ₀ = -0.0507 eV⁻¹, χ = -0.0415 eV⁻¹, U = 4.362 eV
Yb (atom 17 and its equivalents): n₀ = 13.0010, χ₀ = -0.0313 eV⁻¹, χ = -0.0297 eV⁻¹, U = 1.702 eV
Yb (atom 18 and its equivalents): n₀ = 12.9989, χ₀ = -0.0250 eV⁻¹, χ = -0.0242 eV⁻¹, U = 1.310 eV

Mean energy of the shell's filled levels (eV), polymorph S40, and the U at which r²SCAN+U meets HSE06: U in + (HSE06 − at U in) / (at U in + 1 − at U in)
element  measured from                      HSE06  at U in  at U in + 1  U (eV)
Yb       the mean of the filled N p levels  0.115  -0.744   -1.328       4.01



Occupation-matrix control in r²SCAN+U, polymorph S40, Yb with 13 electrons: 11 of 11 starts converged (its two orbital bases give 11 distinct high-spin fillings), and the lowest 10 are listed. Heights are counted from the state that the search began with, which lies below them all.
  
start                                                                                     above lowest (eV an ion)  gap (eV)  moments (μB)
↑ x3 y3 z3 x(y2-z2) y(z2-x2) z(x2-y2) xyz, ↓ y3 z3 x(y2-z2) y(z2-x2) z(x2-y2) xyz         0.0003                    0.20      Yb |m| 0.98 to 0.98
↑ x3 y3 z3 x(y2-z2) y(z2-x2) z(x2-y2) xyz, ↓ x3 z3 x(y2-z2) y(z2-x2) z(x2-y2) xyz         0.0003                    0.20      Yb |m| 0.98 to 0.98
↑ z3 xz2 yz2 z(x2-y2) xyz x(x2-3y2) y(3x2-y2), ↓ z3 xz2 z(x2-y2) xyz x(x2-3y2) y(3x2-y2)  0.0527                    0.14      Yb |m| 0.99 to 1.00
↑ z3 xz2 yz2 z(x2-y2) xyz x(x2-3y2) y(3x2-y2), ↓ z3 yz2 z(x2-y2) xyz x(x2-3y2) y(3x2-y2)  0.0528                    0.14      Yb |m| 0.99 to 1.00
↑ x3 y3 z3 x(y2-z2) y(z2-x2) z(x2-y2) xyz, ↓ x3 y3 z3 x(y2-z2) z(x2-y2) xyz               0.0529                    0.14      Yb |m| 0.99 to 1.00
↑ x3 y3 z3 x(y2-z2) y(z2-x2) z(x2-y2) xyz, ↓ x3 y3 z3 y(z2-x2) z(x2-y2) xyz               0.0530                    0.14      Yb |m| 0.99 to 1.00
↑ x3 y3 z3 x(y2-z2) y(z2-x2) z(x2-y2) xyz, ↓ x3 y3 z3 x(y2-z2) y(z2-x2) xyz               0.0821                    0.09      Yb |m| 0.99 to 1.00
↑ x3 y3 z3 x(y2-z2) y(z2-x2) z(x2-y2) xyz, ↓ x3 y3 z3 x(y2-z2) y(z2-x2) z(x2-y2)          0.0929                    0.12      Yb |m| 0.99 to 1.00
↑ x3 y3 z3 x(y2-z2) y(z2-x2) z(x2-y2) xyz, ↓ x3 y3 x(y2-z2) y(z2-x2) z(x2-y2) xyz         0.0963                    0.13      Yb |m| 0.97 to 0.98
↑ z3 xz2 yz2 z(x2-y2) xyz x(x2-3y2) y(3x2-y2), ↓ z3 xz2 yz2 z(x2-y2) xyz x(x2-3y2)        0.3601                    0.00      Yb |m| 0.90 to 1.00

The routes to the ground state at that U, polymorph S40. Each is named for its start, which the run is free to leave. The fillings tried have the nominal charge's count of electrons, or one within an electron of it. Where none of them beat the state that the search began with, an element's lowest filling is that state's
route                          E (eV)         gap (eV)  moments (μB)
lowest of all                  -112050.52248  0.339     Yb +0.98,+0.98,-0.97,+0.98
each element's lowest filling  -112050.51894  0.196     Yb +0.98,+0.98,+0.98,+0.98
Our code's search              -112050.52248  0.339     Yb +0.98,+0.98,-0.97,+0.98
U-ramping                      not converged            none

Unlike fillings after relaxation of the cell and atoms in r²SCAN+U+D4, polymorph S40. The spin orders are calculated on filling 1
state      atoms  volume (Å³ an atom)  space group  E (eV)         gap (eV)  moments (μB)
filling 1  22     22.74                P1           -112052.29838  0.593     Yb +0.98,+0.98,+0.98,+0.98
filling 2  22     22.743               P1           -112052.298    0.611     Yb +0.98,+0.98,+0.98,+0.98

The primitive cell to which the supercells and wavevectors below refer, and its spins, polymorph S40
a =   3.8779  -0.0008   0.0022  (Å; length 3.878)
b =   0.0013   4.7029  -0.0075  (Å; length 4.703)
c =   0.7188   2.2588  27.4282  (Å; length 27.530)
element  fractional position   moment (μB)
Yb       0.7007 0.4556 0.8598  +0.98
Yb       0.6575 0.8443 0.0906  +0.98
Yb       0.1926 0.9345 0.9032  +0.98
Yb       0.1497 0.3248 0.1322  +0.98

Collinear spin orders in r²SCAN+U, polymorph S40, with the occupation matrices held (which in tests changed such energies by up to about a third): the lowest 14 of 37, each against parallel spins in its own supercell (rows of the matrix on the primitive cell)
supercell    spins         above parallel (meV a primitive cell)  gap (eV)
100/010/001  uudd          -2.669                                 0.68
100/010/001  uddu          -2.656                                 0.68
101/011/003  udduduuuuddd  -2.262                                 0.50
101/011/003  uuduuuddddud  -2.262                                 0.50
100/011/002  uduududd      -2.262                                 0.28
100/011/002  uuuddddu      -2.260                                 0.28
100/011/003  uduuduududdd  -2.255                                 0.27
100/011/003  uuuddduuuudu  -2.254                                 0.27
100/011/003  uuuududduddu  -2.194                                 0.27
100/011/002  udddduuu      -2.120                                 0.28
101/011/002  uuuudddd      -2.111                                 0.28
100/011/002  uududdud      -2.099                                 0.28
101/011/002  uduududd      -2.095                                 0.28
100/011/003  uuuudduduudd  -1.976                                 0.27

The order that is called the lowest from here on, polymorph S40
uudd in 100/010/001

Orders of polymorph S40 that are left out of that ranking and of the fit
supercell    spins     above parallel (meV a primitive cell)  why
100/011/002  uudddduu  -2.499                                 It lies far off the others' fit, as when an f shell's orbitals turn.
100/011/002  udduduud  -2.504                                 It lies far off the others' fit, as when an f shell's orbitals turn.
100/010/001  uudu      -1.673                                 It lies far off the others' fit, as when an f shell's orbitals turn.
100/010/001  uddd      -1.667                                 It lies far off the others' fit, as when an f shell's orbitals turn.
100/010/001  uduu      -1.000                                 It lies far off the others' fit, as when an f shell's orbitals turn.
100/011/002  uuuudddd  -1.867                                 It lies far off the others' fit, as when an f shell's orbitals turn.
100/011/002  ududdudu  -1.871                                 It lies far off the others' fit, as when an f shell's orbitals turn.
100/010/001  uuud      -0.981                                 It lies far off the others' fit, as when an f shell's orbitals turn.
101/011/002  udududdd  -1.152                                 It lies far off the others' fit, as when an f shell's orbitals turn.
warning: These orders are sound, and no f shell turned. They lie off the fit because it pools unlike pairs of nearly equal length, so its couplings and the Monte Carlo on them are unreliable.


Our DFT code, HSE06, polymorph S40, the lowest order, run in supercell 100/010/001
Crystal: 22 atoms, lattice volume = 500.277 Å³
Magnetization: 0.0000 μB (123.0000 up, 123.0000 down)
Absolute magnetization: 4.0748 μB (∫|ρ↑−ρ↓|, with the PAW one-centre terms)
E sigma→0 (E₀):  -111935.893641 eV

Our DFT code, HSE06, polymorph S40, a rival (uddu in 100/010/001), run in supercell 100/010/001
Crystal: 22 atoms, lattice volume = 500.277 Å³
Magnetization: 0.0000 μB (123.0000 up, 123.0000 down)
Absolute magnetization: 4.0752 μB (∫|ρ↑−ρ↓|, with the PAW one-centre terms)
E sigma→0 (E₀):  -111935.893629 eV

That rival above the lowest order, polymorph S40. It is the closest among the orders that fit one supercell with the lowest, kept their moments before the hybrid and differ from it in the fitted pairs' alignments. The hybrid's difference is rounded to a hundredth of a meV
functional  meV a primitive cell
r²SCAN+U    0.013
HSE06       0.010



The lowest order after its own relaxation in r²SCAN+U+D4, polymorph S40
state         atoms  volume (Å³ an atom)  space group  E (eV)         gap (eV)  moments (μB)
lowest order  22     22.74                P1           -112052.30176  0.71      Yb +0.98,+0.98,-0.98,-0.98



Our DFT code, the run with spin–orbit coupling, polymorph S40. Fully relativistic potentials give this energy a zero of its own.
  R²SCAN+U gives a shell that isn't half full too little orbital moment, in an f shell by several times, so its orbital and total
  moments here are unreliable
Magnetization: |M| = 0.0004 μB,  M = (-0.0004, -0.0000, +0.0000) μB
E sigma→0 (E₀):  -111844.631382 eV
--- Hubbard shell moments (per corrected site; Tr N in electrons; μ in μ_B) ---
  shell 0 (Yb): Tr N=12.9955  μ_S=(+0.8832, +0.0000, +0.0000)  μ_L=(+0.5865, +0.0000, -0.0000)  μ=(+1.4697, +0.0001, +0.0000)
  shell 1 (Yb): Tr N=12.9883  μ_S=(+0.8890, -0.0000, -0.0000)  μ_L=(+0.6048, +0.0000, -0.0000)  μ=(+1.4938, -0.0000, -0.0000)
  shell 2 (Yb): Tr N=12.9807  μ_S=(-0.8942, +0.0000, +0.0000)  μ_L=(-0.6144, +0.0000, +0.0001)  μ=(-1.5086, +0.0001, +0.0001)
  shell 3 (Yb): Tr N=12.9963  μ_S=(-0.8841, +0.0000, +0.0000)  μ_L=(-0.6001, +0.0000, +0.0000)  μ=(-1.4842, +0.0000, +0.0000)

Our DFT code, high-frequency dielectric tensor by linear response in HSE06, polymorph S40, and the hybrid's share of exact exchange
  6.558   -0.005   -0.029
 -0.004    7.603   -0.009
 -0.035   -0.009    2.651
3 / trace = 3 / 16.811 = 0.178
Our DFT code warned that the k-mesh looks too coarse for this response.


The lowest order's own cell after that relaxation, and its moments over 0.3 μB, polymorph S40
a =   3.8695  -0.0004   0.0055  (Å; length 3.869)
b =   0.0018   4.6802  -0.0129  (Å; length 4.680)
c =   0.7409   2.2167  27.4165  (Å; length 27.516)
element  fractional position   moment (μB)
Yb       0.7016 0.4535 0.8592  +0.98
Yb       0.6569 0.8438 0.0908  +0.98
Yb       0.1931 0.9334 0.9026  -0.98
Yb       0.1485 0.3245 0.1331  -0.98

Starting structure, polymorph S17, from a relaxation in r²SCAN+rVV10 that didn't meet its tolerances
atoms  volume (Å³ an atom)
22     21.643

Our DFT code, linear response in r²SCAN+U, polymorph S17, in a first state, with U in = Yb 4.0 eV, cell repeated 2×2×1
Crystal: 88 atoms, lattice volume = 1904.598 Å³
Yb (atom 15 and its equivalents): n₀ = 13.0110, χ₀ = -0.0446 eV⁻¹, χ = -0.0397 eV⁻¹, U = 2.725 eV
Yb (atom 16 and its equivalents): n₀ = 13.0213, χ₀ = -0.2453 eV⁻¹, χ = -0.0664 eV⁻¹, U = 10.999 eV
Yb (atom 17 and its equivalents): n₀ = 13.0239, χ₀ = -0.0680 eV⁻¹, χ = -0.0557 eV⁻¹, U = 3.207 eV
Yb (atom 18 and its equivalents): n₀ = 13.0524, χ₀ = -1.0401 eV⁻¹, χ = -0.1358 eV⁻¹, U = 6.521 eV

Our DFT code, linear response in r²SCAN+U, polymorph S17, in the lowest state of an earlier search, with U in = Yb 5.86 eV, cell repeated 2×2×1
Crystal: 88 atoms, lattice volume = 1904.598 Å³
The response gave no U.

Mean energy of the shell's filled levels (eV), polymorph S17, and the U at which r²SCAN+U meets HSE06: U in + (HSE06 − at U in) / (at U in + 1 − at U in)
element  measured from                      HSE06  at U in  at U in + 1  U (eV)
Yb       the mean of the filled N p levels  0.086  -0.998   -1.566       3.95

Our DFT code, linear response in r²SCAN+U, polymorph S17, in the lowest state of an earlier search, with U in = Yb 3.95 eV, cell repeated 2×2×1
Crystal: 88 atoms, lattice volume = 1904.598 Å³
Yb (atom 15 and its equivalents): n₀ = 13.0110, χ₀ = -0.0419 eV⁻¹, χ = -0.0379 eV⁻¹, U = 2.500 eV
Yb (atom 16 and its equivalents): n₀ = 13.0222, χ₀ = -0.3411 eV⁻¹, χ = -0.0760 eV⁻¹, U = 10.259 eV
Yb (atom 17 and its equivalents): n₀ = 13.0265, χ₀ = -0.0723 eV⁻¹, χ = -0.0582 eV⁻¹, U = 3.296 eV
Yb (atom 18 and its equivalents): n₀ = 13.0527, χ₀ = -1.1901 eV⁻¹, χ = -0.1393 eV⁻¹, U = 6.460 eV

Our DFT code, linear response in r²SCAN+U, polymorph S17, in the lowest state of the search below, with U in = Yb 5.63 eV, cell repeated 2×2×1
Crystal: 88 atoms, lattice volume = 1904.598 Å³
Yb (atom 15 and its equivalents): n₀ = 12.9938, χ₀ = -0.0195 eV⁻¹, χ = -0.0192 eV⁻¹, U = 0.976 eV
Yb (atom 16 and its equivalents): n₀ = 12.9971, χ₀ = -0.0227 eV⁻¹, χ = -0.0221 eV⁻¹, U = 1.165 eV
Yb (atom 17 and its equivalents): n₀ = 12.9981, χ₀ = -0.0276 eV⁻¹, χ = -0.0266 eV⁻¹, U = 1.454 eV
Yb (atom 18 and its equivalents): n₀ = 12.9993, χ₀ = -0.0347 eV⁻¹, χ = -0.0309 eV⁻¹, U = 3.505 eV

Mean energy of the shell's filled levels (eV), polymorph S17, and the U at which r²SCAN+U meets HSE06: U in + (HSE06 − at U in) / (at U in + 1 − at U in)
element  measured from                      HSE06  at U in  at U in + 1  U (eV)
Yb       the mean of the filled N p levels  0.086  -0.857   -1.432       3.99



Occupation-matrix control in r²SCAN+U, polymorph S17, Yb with 13 electrons: 11 of 11 starts converged (its two orbital bases give 11 distinct high-spin fillings), and the lowest 10 are listed.
  
start                                                                                     above lowest (eV an ion)  gap (eV)  moments (μB)
↑ x3 y3 z3 x(y2-z2) y(z2-x2) z(x2-y2) xyz, ↓ y3 z3 x(y2-z2) y(z2-x2) z(x2-y2) xyz         0.0000                    0.45      Yb |m| 0.98 to 0.99
↑ x3 y3 z3 x(y2-z2) y(z2-x2) z(x2-y2) xyz, ↓ x3 z3 x(y2-z2) y(z2-x2) z(x2-y2) xyz         0.0000                    0.45      Yb |m| 0.98 to 0.99
↑ z3 xz2 yz2 z(x2-y2) xyz x(x2-3y2) y(3x2-y2), ↓ z3 xz2 yz2 z(x2-y2) xyz y(3x2-y2)        0.0000                    0.45      Yb |m| 0.98 to 0.99
↑ z3 xz2 yz2 z(x2-y2) xyz x(x2-3y2) y(3x2-y2), ↓ z3 xz2 yz2 z(x2-y2) xyz x(x2-3y2)        0.0000                    0.45      Yb |m| 0.98 to 0.99
↑ z3 xz2 yz2 z(x2-y2) xyz x(x2-3y2) y(3x2-y2), ↓ z3 xz2 z(x2-y2) xyz x(x2-3y2) y(3x2-y2)  0.0488                    0.35      Yb |m| 0.99 to 1.00
↑ z3 xz2 yz2 z(x2-y2) xyz x(x2-3y2) y(3x2-y2), ↓ z3 yz2 z(x2-y2) xyz x(x2-3y2) y(3x2-y2)  0.0489                    0.35      Yb |m| 0.99 to 1.00
↑ x3 y3 z3 x(y2-z2) y(z2-x2) z(x2-y2) xyz, ↓ x3 y3 z3 x(y2-z2) z(x2-y2) xyz               0.0490                    0.35      Yb |m| 0.99 to 1.00
↑ x3 y3 z3 x(y2-z2) y(z2-x2) z(x2-y2) xyz, ↓ x3 y3 z3 y(z2-x2) z(x2-y2) xyz               0.0492                    0.35      Yb |m| 0.99 to 1.00
↑ x3 y3 z3 x(y2-z2) y(z2-x2) z(x2-y2) xyz, ↓ x3 y3 z3 x(y2-z2) y(z2-x2) xyz               0.0769                    0.28      Yb |m| 1.00 to 1.00
↑ x3 y3 z3 x(y2-z2) y(z2-x2) z(x2-y2) xyz, ↓ x3 y3 z3 x(y2-z2) y(z2-x2) z(x2-y2)          0.0886                    0.31      Yb |m| 1.00 to 1.00

The routes to the ground state at that U, polymorph S17. Each is named for its start, which the run is free to leave. The fillings tried have the nominal charge's count of electrons, or one within an electron of it. Where none of them beat the state that the search began with, an element's lowest filling is that state's
route                          E (eV)         gap (eV)  moments (μB)
lowest of all                  -112050.48872  0.445     Yb +0.99,+0.99,+0.98,+0.98
each element's lowest filling  -112050.48872  0.445     Yb +0.99,+0.99,+0.98,+0.98
Our code's search              not converged            none
U-ramping                      not converged            none

Unlike fillings after relaxation of the cell and atoms in r²SCAN+U+D4, polymorph S17. The spin orders are calculated on filling 1
state      atoms  volume (Å³ an atom)  space group  E (eV)         gap (eV)  moments (μB)
filling 1  22     21.673               P1           -112052.33405  0.606     Yb +0.99,+0.99,+0.98,+0.98
filling 2  22     21.746               P1           -112052.334    0.606     Yb +0.99,+0.99,+0.98,+0.98

The primitive cell to which the supercells and wavevectors below refer, and its spins, polymorph S17
a =   3.8789   0.0006   0.0068  (Å; length 3.879)
b =  -0.0003   4.6980  -0.1718  (Å; length 4.701)
c =  -0.0728  -1.3276  26.2139  (Å; length 26.248)
element  fractional position   moment (μB)
Yb       0.2177 0.5732 0.8574  +0.99
Yb       0.7198 0.7097 0.1430  +0.98
Yb       0.7180 0.0951 0.9028  +0.98
Yb       0.2195 0.1884 0.0995  +0.98

Collinear spin orders in r²SCAN+U, polymorph S17, with the occupation matrices held (which in tests changed such energies by up to about a third): the lowest 14 of 41, each against parallel spins in its own supercell (rows of the matrix on the primitive cell)
supercell    spins         above parallel (meV a primitive cell)  gap (eV)
100/010/001  uddu          -2.119                                 0.69
100/010/001  uudd          -2.114                                 0.69
100/011/003  uuduuudddduu  -1.889                                 0.31
100/011/003  uuududduduuu  -1.866                                 0.31
101/011/003  udduduuuuddd  -1.865                                 0.53
101/011/003  uuduuuddddud  -1.860                                 0.53
100/011/003  uudududddduu  -1.858                                 0.31
101/011/002  uuuddddu      -1.754                                 0.32
101/011/002  uuuudddd      -1.745                                 0.32
101/011/003  uuduududdduu  -1.686                                 0.53
100/011/002  udduduud      -1.661                                 0.32
100/011/002  uuuddddu      -1.628                                 0.32
100/011/002  uudddduu      -1.623                                 0.32
100/011/002  uduududd      -1.614                                 0.32

The order that is called the lowest from here on, polymorph S17
uddu in 100/010/001

Orders of polymorph S17 that are left out of that ranking and of the fit
supercell    spins     above parallel (meV a primitive cell)  why
100/011/002  ududdudu  -1.981                                 It lies far off the others' fit, as when an f shell's orbitals turn.
100/011/002  uuuudddd  -1.984                                 It lies far off the others' fit, as when an f shell's orbitals turn.
100/011/002  udddduuu  -2.002                                 It lies far off the others' fit, as when an f shell's orbitals turn.
100/010/001  uuud      -0.906                                 It lies far off the others' fit, as when an f shell's orbitals turn.
100/011/002  uududdud  -2.005                                 It lies far off the others' fit, as when an f shell's orbitals turn.
warning: These orders are sound, and no f shell turned. They lie off the fit because it pools unlike pairs of nearly equal length, so its couplings and the Monte Carlo on them are unreliable.


Our DFT code, HSE06, polymorph S17, the lowest order, run in supercell 100/010/001
Crystal: 22 atoms, lattice volume = 476.817 Å³
Magnetization: 0.0000 μB (123.0000 up, 123.0000 down)
Absolute magnetization: 4.0791 μB (∫|ρ↑−ρ↓|, with the PAW one-centre terms)
E sigma→0 (E₀):  -111935.861607 eV

Our DFT code, HSE06, polymorph S17, a rival (uudd in 100/010/001), run in supercell 100/010/001
Crystal: 22 atoms, lattice volume = 476.817 Å³
Magnetization: 0.0000 μB (123.0000 up, 123.0000 down)
Absolute magnetization: 4.0793 μB (∫|ρ↑−ρ↓|, with the PAW one-centre terms)
E sigma→0 (E₀):  -111935.861611 eV

That rival above the lowest order, polymorph S17. It is the closest among the orders that fit one supercell with the lowest, kept their moments before the hybrid and differ from it in the fitted pairs' alignments. The hybrid's difference is rounded to a hundredth of a meV
functional  meV a primitive cell
r²SCAN+U    0.006
HSE06       -0.000
